# A shear to the peak of the stress for F1-1: SrNb5Pt3

Its self-consistent runs, the preliminary ones and those for corrections included. Energies and band edges depend on the cutoff and k-points, and different programs and functionals share no zero
| Program | Functional | Cutoff (eV) | Cell | Å³/atom | k-points | Energy (eV) | Pressure (GPa) | Largest force (eV/Å) |
| --- | --- | --- | --- | --- | --- | --- | --- | --- |
| Our DFT code | r2scan+rvv10 | 500 | Sr4Nb20Pt12 | 18.615 | 31 | −255880.24262 | −0.001 | 0.0046 |
| Our DFT code | r2scan+rvv10 | 500 | Sr4Nb20Pt12 | 18.615 | 82 | −255880.25537 | −0.016 | 0.0452 |
| Our DFT code | r2scan+rvv10 | 500 | Sr4Nb20Pt12 | 18.615 | 68 | −255880.23201 | 0.004 | 0.0011 |
| Our DFT code | r2scan+rvv10 | 500 | Sr4Nb20Pt12 | 18.801 | 68 | −255880.18556 | −1.457 | 0.0018 |
| Our DFT code | r2scan+rvv10 | 500 | Sr4Nb20Pt12 | 18.801 | 68 | −255880.18466 | −1.425 | 0.0007 |
| Our DFT code | r2scan+rvv10 | 500 | Sr4Nb20Pt12 | 18.801 | 68 | −255880.18437 | −1.490 | 0.0020 |
| Our DFT code | r2scan+rvv10 | 500 | Sr4Nb20Pt12 | 18.615 | 68 | −255880.21857 | 0.012 | 0.0012 |
| Our DFT code | r2scan+rvv10 | 500 | Sr4Nb20Pt12 | 18.615 | 68 | −255880.22234 | 0.014 | 0.0014 |
| Our DFT code | r2scan+rvv10 | 500 | Sr4Nb20Pt12 | 18.615 | 68 | −255880.23207 | 0.001 | 0.0019 |
| Our DFT code | r2scan+rvv10 | 500 | Sr4Nb20Pt12 | 18.616 | 68 | −255879.99248 | 0.246 | 0.0011 |
| Our DFT code | r2scan+rvv10 | 500 | Sr4Nb20Pt12 | 18.648 | 68 | −255879.99418 | −0.005 | 0.0016 |
| Our DFT code | r2scan+rvv10 | 500 | Sr4Nb20Pt12 | 18.691 | 68 | −255879.29064 | 1.138 | 0.0004 |
| Our DFT code | r2scan+rvv10 | 500 | Sr4Nb20Pt12 | 18.836 | 68 | −255879.31972 | 0.163 | 0.0020 |
| Our DFT code | r2scan+rvv10 | 500 | Sr4Nb20Pt12 | 18.865 | 68 | −255879.32279 | −0.024 | 0.0024 |
| Our DFT code | r2scan+rvv10 | 500 | Sr4Nb20Pt12 | 18.862 | 68 | −255879.32284 | −0.006 | 0.0012 |
| Our DFT code | r2scan+rvv10 | 500 | Sr4Nb20Pt12 | 18.632 | 68 | −255880.14846 | −0.042 | 0.0015 |
| Our DFT code | r2scan+rvv10 | 500 | Sr4Nb20Pt12 | 18.626 | 68 | −255880.14850 | 0.002 | 0.0005 |
| Our DFT code | r2scan+rvv10 | 500 | Sr4Nb20Pt12 | 18.670 | 68 | −255879.68051 | 0.172 | 0.0009 |
| Our DFT code | r2scan+rvv10 | 500 | Sr4Nb20Pt12 | 18.691 | 68 | −255879.68098 | −0.002 | 0.0010 |
| Our DFT code | r2scan+rvv10 | 500 | Sr4Nb20Pt12 | 18.670 | 68 | −255879.85249 | −0.023 | 0.0016 |
| Our DFT code | r2scan+rvv10 | 500 | Sr4Nb20Pt12 | 18.713 | 68 | −255879.48339 | 0.125 | 0.0059 |
| Our DFT code | r2scan+rvv10 | 500 | Sr4Nb20Pt12 | 18.729 | 68 | −255879.48425 | 0.002 | 0.0020 |
